# Powder patterns and thermal motion: MnSn4HN3, polymorph S429

DFT here is VASP in r²SCAN+rVV10.

The nominal charges in MnSn4HN3 are Mn +2, Sn +2, H -1 and N -3.

Conventional cell of polymorph S429 at 300 K, from DFT's static cell and the learned potential's expansion by zero-point and thermal motion together
| Space group | a (Å) | b | c | α (°) | β | γ |
| --- | --- | --- | --- | --- | --- | --- |
| Cmc2_1 | 3.366 | 18.222 | 10.499 | 90.0 | 90.0 | 90.0 |

Its highest X-ray peaks from 2θ = 3.1° to 70°, simulated for a wavelength of 1.5406 Å and lines 0.12° wide, each given by the reflection that adds the most at its top, and how far the learned potential's own cell would shift that
| h k l | d (Å) | 2θ (°) | Peak's height (highest = 100) | Shift in 2θ (°) |
| --- | --- | --- | --- | --- |
| 0 2 3 | 3.267 | 27.28 | 28 | 0.44 |
| 0 6 1 | 2.917 | 30.62 | 26 | 0.05 |
| 1 3 1 | 2.835 | 31.53 | 29 | −0.17 |
| 1 1 2 | 2.800 | 31.94 | 34 | −0.05 |
| 0 0 4 | 2.625 | 34.13 | 39 | 0.63 |
| 1 3 2 | 2.568 | 34.91 | 100 | −0.04 |

Mean square displacements in S429 at 300 K, in the learned potential (Å²)
| H | N | Mn | Sn |
| --- | --- | --- | --- |
| 0.0334 | 0.0105 | 0.0105 | 0.0115 |

Limits and warnings
Texture, absorption, anomalous scattering and diffuse scattering are left out.
The neutron pattern is the nuclei's alone, with no magnetic lines.
In S429 40% of the rms force at 100 K isn't harmonic, so its values at that temperature and above are rough.
No separate long-range electric term is added to the phonons, so the splitting of longitudinal from transverse optical modes is missing at Γ and rough near it.
Ordinary hydrogen gives neutrons a large incoherent background, and the deuteride's strengths would differ.
Fluorescence from Mn would raise the background at this wavelength (copper Kα₁).


The expansion behind the warm cell proved to hang on the size of the strains used to find it, so that cell and its lines' angles
  are rough.